# Thermodynamic integration for S1: Ba5Mg4Br18

Its self-consistent runs, the preliminary ones and those for corrections included. Energies and band edges depend on the cutoff and k-points, and different programs and functionals share no zero
| Program | Functional | Cutoff (eV) | Cell | Å³/atom | k-points | Energy (eV) | Pressure (GPa) | Largest force (eV/Å) |
| --- | --- | --- | --- | --- | --- | --- | --- | --- |
| VASP | r2scan+rvv10 | 600 | Ba5Mg4Br18 | 31.779 | 10 | −445.99910 | 0.010 | 0.0125 |
| VASP | r2scan+rvv10 | 600 | Ba10Mg8Br36 | 36.421 | 3 | −882.97199 | −0.577 | 1.7631 |
| VASP | r2scan+rvv10 | 600 | Ba10Mg8Br36 | 34.377 | 3 | −884.83786 | −0.055 | 2.5118 |
| VASP | r2scan+rvv10 | 600 | Ba5Mg4Br18 | 39.571 | 3 | −438.30975 | −0.523 | 2.0198 |
| VASP | r2scan+rvv10 | 600 | Ba10Mg8Br36 | 32.276 | 2 | −890.54770 | −0.082 | 1.0742 |
| VASP | r2scan+rvv10 | 600 | Ba10Mg8Br36 | 48.979 | 3 | −872.46852 | −0.638 | 2.4643 |
| VASP | r2scan+rvv10 | 600 | Ba10Mg8Br36 | 38.771 | 3 | −878.25016 | −0.138 | 2.1062 |
| VASP | r2scan+rvv10 | 600 | Ba5Mg4Br18 | 34.488 | 3 | −443.14183 | −0.778 | 2.1239 |
| VASP | r2scan+rvv10 | 600 | Ba10Mg8Br36 | 33.404 | 2 | −887.77014 | −0.490 | 1.2137 |
| VASP | r2scan+rvv10 | 600 | Ba10Mg8Br36 | 45.096 | 3 | −876.19298 | −0.511 | 3.0905 |
| VASP | r2scan+rvv10 | 600 | Ba10Mg8Br36 | 34.523 | 3 | −887.82911 | −0.786 | 1.3642 |
| VASP | r2scan+rvv10 | 600 | Ba5Mg4Br18 | 33.132 | 3 | −445.11269 | −0.415 | 0.9687 |
| VASP | r2scan+rvv10 | 600 | Ba10Mg8Br36 | 32.998 | 2 | −888.77187 | 0.185 | 1.1571 |
| VASP | r2scan+rvv10 | 600 | Ba10Mg8Br36 | 39.236 | 3 | −873.51409 | 0.118 | 3.3882 |
